# Phonons of Cs3NbO4 in DFT: Cs15Na3Nb2V2AsPO24

Calculated with VASP (r²SCAN+rVV10) and phonopy.

## The displacements

| Run | Atom | Displacement (Å) | Energy above the undisplaced cell (meV) | Restoring force over displacement (eV/Å²) | Electronic steps |
| --- | --- | --- | --- | --- | --- |
| 1 | O 1 | −0.0136 −0.0146 0.0000 | 5.03 | 25.631 | 10 |
| 2 | O 1 | −0.0136 0.0146 0.0000 | 1.09 | 4.898 | 10 |
| 3 | O 1 | −0.0134 0.0000 −0.0148 | 2.41 | 10.921 | 10 |
| 4 | O 17 | −0.0136 −0.0146 0.0000 | 0.74 | 3.576 | 10 |
| 5 | O 17 | −0.0134 0.0000 −0.0148 | 2.99 | 16.055 | 10 |
| 6 | O 25 | −0.0136 −0.0146 0.0000 | 2.70 | 13.400 | 12 |
| 7 | O 25 | −0.0134 0.0000 −0.0148 | 1.64 | 7.268 | 12 |
| 8 | Nb 33 | −0.0136 −0.0146 0.0000 | 9.28 | 46.576 | 10 |
| 9 | Nb 33 | −0.0134 0.0000 −0.0148 | 8.77 | 45.529 | 10 |
| 10 | Cs 41 | −0.0136 −0.0146 0.0000 | 0.52 | 1.968 | 10 |
| 11 | Cs 41 | −0.0134 0.0000 −0.0148 | 0.72 | 2.716 | 10 |
| 12 | Cs 49 | −0.0136 −0.0146 0.0000 | 0.67 | 3.135 | 10 |
| 13 | Cs 49 | −0.0136 0.0146 0.0000 | 0.59 | 2.490 | 10 |
| 14 | Cs 49 | −0.0134 0.0000 −0.0148 | 0.52 | 2.316 | 10 |
| 15 | O 1 | 0.0136 0.0146 0.0000 | 4.86 | 23.616 | 10 |
| 16 | O 1 | 0.0136 −0.0146 0.0000 | 0.91 | 4.826 | 10 |
| 17 | O 1 | 0.0134 0.0000 0.0148 | 1.97 | 10.809 | 10 |
| 18 | O 17 | 0.0136 0.0146 0.0000 | 0.74 | 3.581 | 10 |
| 19 | O 17 | 0.0134 0.0000 0.0148 | 3.64 | 16.805 | 12 |
| 20 | O 25 | 0.0136 0.0146 0.0000 | 2.81 | 13.870 | 10 |
| 21 | O 25 | 0.0134 0.0000 0.0148 | 1.31 | 7.247 | 10 |
| 22 | Nb 33 | 0.0136 0.0146 0.0000 | 9.73 | 48.184 | 12 |
| 23 | Nb 33 | 0.0134 0.0000 0.0148 | 9.43 | 45.171 | 13 |
| 24 | Cs 41 | 0.0136 0.0146 0.0000 | 0.31 | 1.975 | 10 |
| 25 | Cs 41 | 0.0134 0.0000 0.0148 | 0.42 | 2.800 | 10 |
| 26 | Cs 49 | 0.0136 0.0146 0.0000 | 0.62 | 3.102 | 12 |
| 27 | Cs 49 | 0.0136 −0.0146 0.0000 | 0.46 | 2.546 | 10 |
| 28 | Cs 49 | 0.0134 0.0000 0.0148 | 0.45 | 2.346 | 10 |

## The run that the report quotes

```
DAV:   6    -0.117717593515E+04   -0.17640E-04   -0.43909E-03   912   0.227E-01    0.187E-01
DAV:   7    -0.117717578210E+04    0.15304E-03   -0.16188E-03  1016   0.197E-01    0.176E-01
DAV:   8    -0.117717575584E+04    0.26258E-04   -0.17854E-04   936   0.465E-02    0.145E-01
DAV:   9    -0.117717576874E+04   -0.12891E-04   -0.11630E-04   952   0.296E-02    0.244E-02
DAV:  10    -0.117717576748E+04    0.12594E-05   -0.23959E-05   768   0.210E-02    0.217E-02
DAV:  11    -0.117717576482E+04    0.26563E-05   -0.21311E-06   496   0.837E-03    0.163E-02
DAV:  12    -0.117717576336E+04    0.14591E-05   -0.22181E-06   520   0.377E-03
   1 F= -.11771758E+04 E0= -.11771758E+04  d E =-.145745E-21
```

```
  FREE ENERGIE OF THE ION-ELECTRON SYSTEM (eV)
  ---------------------------------------------------
  free  energy   TOTEN  =     -1177.17576336 eV

  energy  without entropy=    -1177.17576336  energy(sigma->0) =    -1177.17576336
 POSITION                                       TOTAL-FORCE (eV/Angst)
 -----------------------------------------------------------------------------------
    -14.53855     -5.44156     -4.34135         0.242913      0.400335      0.144907
    -14.53855      3.87283     -4.34135        -0.000367     -0.006777      0.012692
     -1.52015      0.78437     -0.43915         0.001150      0.006223     -0.014715
    -10.19909      0.78437     -0.43915        -0.001910      0.007662     -0.008395
    -11.49825     -0.78437     -5.21965        -0.004522     -0.010734     -0.011697
    -20.17719     -0.78437     -5.21965         0.001098     -0.003461     -0.013298
    -15.83772     -3.87283     -9.12185        -0.000854      0.001982      0.015312
    -15.83772      5.44156     -9.12185        -0.000940      0.004354      0.011928
    -11.49825     -3.87283     -5.21965        -0.012874     -0.007435     -0.014309
    -11.49825      5.44156     -5.21965        -0.000773      0.007918     -0.012970
    -15.83772     -0.78437     -9.12185        -0.000915     -0.005396      0.015410
    -24.51665     -0.78437     -9.12185         0.001880     -0.008452      0.008592
     -5.85962      0.78437     -4.34135         0.006555      0.169617     -0.021767
    -14.53855      0.78437     -4.34135         0.000557      0.000900      0.012919
    -10.19909     -5.44156     -0.43915         0.000795     -0.001554     -0.015561
    -10.19909      3.87283     -0.43915         0.001736     -0.003265     -0.012271
    -15.34984     -6.98580     -6.79080         0.053903      0.061363     -0.019140
    -15.34984      2.32860     -6.79080        -0.000680     -0.000082     -0.017822
    -19.68931      2.32860     -7.55070        -0.002296      0.002071      0.024966
    -11.01037      2.32860     -7.55070        -0.002742      0.001922      0.011712
    -10.68696     -2.32860     -2.77020        -0.004574     -0.004510      0.018741
    -10.68696      6.98580     -2.77020         0.001631     -0.000924      0.018164
    -15.02643     -2.32860     -2.01030         0.002447     -0.003473     -0.026266
     -6.34750     -2.32860     -2.01030         0.001706     -0.002982     -0.013563
     -8.46327      2.32860     -4.36083         0.296471      0.063796     -0.065298
    -17.14221      2.32860     -4.36083        -0.006670     -0.000403      0.013012
     -4.12380      2.32860     -0.41967        -0.005198      0.003018     -0.016584
    -12.80274      2.32860     -0.41967        -0.002691      0.001236     -0.011431
     -8.89460     -2.32860     -5.20017        -0.005741     -0.005258     -0.011277
    -17.57353     -2.32860     -5.20017         0.008488     -0.000725     -0.013125
    -13.23407     -2.32860     -9.14133         0.003730     -0.002747      0.016146
    -21.91300     -2.32860     -9.14133         0.002089     -0.001648      0.010943
     -6.68036      2.34323     -4.92898        -0.639078     -0.729533     -0.028869
    -15.37293      2.32860     -4.92898        -0.004935      0.002488     -0.017161
    -19.71240      2.32860     -9.41252        -0.005176     -0.004137      0.009973
    -11.03346      2.32860     -9.41252        -0.005080     -0.004087      0.023031
    -10.66388     -2.32860     -4.63202         0.019680      0.013587      0.016672
    -19.34281     -2.32860     -4.63202         0.002982     -0.001914      0.016805
    -15.00334     -2.32860     -0.14848         0.005573      0.004385     -0.009578
     -6.32441     -2.32860     -0.14848         0.006389      0.003616     -0.022902
     -7.07785      2.32860     -0.10378         0.006344     -0.002261      0.002465
     -7.07785     -6.98580     -0.10378         0.007080     -0.000869      0.003657
    -11.41731     -6.98580     -4.67672         0.023087     -0.006330     -0.004474
    -11.41731      2.32860     -4.67672         0.019907     -0.000685     -0.001971
    -18.95896      6.98580     -9.45722        -0.007801      0.001363     -0.003114
    -18.95896     -2.32860     -9.45722        -0.006718      0.001234     -0.003274
    -14.61949     -2.32860     -4.88429        -0.008888      0.013608      0.003136
    -14.61949      6.98580     -4.88429        -0.009301      0.006454      0.003782
    -17.10149     -0.18129     -2.61899         0.002355     -0.001299      0.000443
     -8.42256     -0.18129     -2.61899         0.012639      0.016592     -0.019757
    -12.76203     -4.47591     -2.16151         0.013235      0.007402      0.012773
    -12.76203      4.83849     -2.16151         0.003394      0.001616     -0.000720
    -17.61425      4.47591     -6.94201        -0.001911     -0.000693      0.000102
    -17.61425     -4.83849     -6.94201        -0.009893     -0.007002      0.001007
    -21.95371      0.18129     -7.39949        -0.006910     -0.001177      0.001522
    -13.27478      0.18129     -7.39949        -0.001887      0.002642     -0.000923
    -17.61425      0.18129     -6.94201        -0.003105      0.001253     -0.000456
     -8.93531      0.18129     -6.94201         0.009212      0.015378      0.018033
    -13.27478     -4.83849     -7.39949         0.007444      0.008384     -0.019827
    -13.27478      4.47591     -7.39949        -0.002651     -0.001849      0.000879
     -8.42256      4.83849     -2.61899        -0.008986     -0.001334      0.004014
     -8.42256     -4.47591     -2.61899         0.004560      0.002871     -0.000458
    -12.76203     -0.18129     -2.16151         0.004859      0.000279      0.000788
     -4.08309     -0.18129     -2.16151         0.000178     -0.002552     -0.001552
 -----------------------------------------------------------------------------------
    total drift:                                0.000026     -0.000003      0.000007
```

## Frequencies at the wave vectors that the supercell holds, in THz

(0.500, 0.500, 0.500): 0.91 0.91 0.91 0.91 1.25 1.25 1.25 1.25 1.31 1.31 1.31 1.31 1.50 1.50 1.50 1.50 1.77 1.77 1.77 1.77 1.94 1.94 1.94 1.94 2.21 2.21 2.21 2.21 2.48 2.48 2.48 2.48 2.50 2.50 2.50 2.50 2.88 2.88 2.88 2.88 3.09 3.09 3.09 3.09 3.40 3.40 3.40 3.40 3.65 3.65 3.65 3.65 3.83 3.83 3.83 3.83 4.03 4.03 4.03 4.03 8.12 8.12 8.12 8.12 8.44 8.44 8.44 8.44 8.60 8.60 8.60 8.60 9.01 9.01 9.01 9.01 9.56 9.56 9.56 9.56 21.20 21.20 21.20 21.20 21.47 21.47 21.47 21.47 22.85 22.85 22.85 22.85 24.49 24.49 24.49 24.49

Further known sources of error: the phonons' missing dipole–dipole term.
